# HSE06 under pressure for F1-1: TaBi6SbF40

Its self-consistent runs, the preliminary ones and those for corrections included. Energies and band edges depend on the cutoff and k-points, and different programs and functionals share no zero. A gap that is reported also takes in k-points off these meshes
| Program | Functional | Cutoff (eV) | Cell | Å³/atom | k-points | Energy (eV) | Band edges on its mesh (eV) | Pressure (GPa) | Largest force (eV/Å) |
| --- | --- | --- | --- | --- | --- | --- | --- | --- | --- |
| Our DFT code | r2scan+rvv10 | 500 | Bi6Ta1Sb1F40 | 13.669 | 36 | −123250.38569 | 1.0493 3.6625 | −0.038 | 0.0007 |
| Our DFT code | r2scan+rvv10 | 500 | Bi6Ta1Sb1F40 | 13.806 | 36 | −123250.37434 | 0.9286 3.5411 | −0.251 | 0.0008 |
| Our DFT code | r2scan+rvv10 | 500 | Bi6Ta1Sb1F40 | 13.806 | 36 | −123250.37407 | 0.9223 3.5417 | −0.245 | 0.0007 |
| Our DFT code | r2scan+rvv10 | 500 | Bi6Ta1Sb1F40 | 13.806 | 36 | −123250.37705 | 0.9250 3.5485 | −0.202 | 0.0009 |
| Our DFT code | r2scan+rvv10 | 500 | Bi6Ta1Sb1F40 | 13.669 | 36 | −123250.38004 | 1.0469 3.6666 | −0.002 | 0.0008 |
| Our DFT code | r2scan+rvv10 | 500 | Bi6Ta1Sb1F40 | 13.669 | 36 | −123250.37959 | 1.0499 3.6652 | −0.012 | 0.0018 |
| Our DFT code | r2scan+rvv10 | 500 | Bi6Ta1Sb1F40 | 13.669 | 36 | −123250.37905 | 1.0421 3.6655 | −0.018 | 0.0004 |
| Our DFT code | r2scan+rvv10 | 500 | Bi6Ta1Sb1F40 | 13.398 | 36 | −123250.37167 | 1.3083 3.9026 | 0.404 | 0.0006 |
| Our DFT code | r2scan+rvv10 | 500 | Bi6Ta1Sb1F40 | 13.945 | 36 | −123250.36723 | 0.7964 3.4291 | −0.405 | 0.0025 |
| Our DFT code | hse06 | 500 | Bi6Ta1Sb1F40 | 13.669 | 6 | −123130.79880 | −0.0706 3.9179 |  |  |
| Our DFT code | r2scan+rvv10 | 500 | Bi6Ta1Sb1F40 | 13.398 | 10 | −123250.37175 | 1.3062 3.9026 |  |  |
| Our DFT code | r2scan+rvv10 | 500 | Bi6Ta1Sb1F40 | 13.669 | 10 | −123250.38561 | 1.0466 3.6625 |  |  |
| Our DFT code | r2scan+rvv10 | 500 | Bi6Ta1Sb1F40 | 13.945 | 10 | −123250.36714 | 0.7935 3.4291 |  |  |
| Our DFT code | hse06 | 500 | Bi6Ta1Sb1F40 | 13.398 | 6 | −123130.59126 | 0.1814 4.1873 |  |  |
| Our DFT code | hse06 | 500 | Bi6Ta1Sb1F40 | 13.669 | 6 | −123130.84773 | −0.0778 3.9462 |  |  |
| Our DFT code | hse06 | 500 | Bi6Ta1Sb1F40 | 13.945 | 6 | −123131.06780 | −0.3297 3.7118 |  |  |
